# Thermal expansion and heat capacity: V2Fe5Te2S8, polymorph S364

The nominal charges in V2Fe5Te2S8 are V +5, Fe +2, Te -2 and S -2.

Thermal expansion and heat capacity of polymorph S364, from harmonic phonons in the learned potential
| At 300 K | Value | Error bar | The bar covers |
| --- | --- | --- | --- |
| Volume expansion, first order (10⁻⁶/K) | 52.6 | ±10.3 | supercell, mesh and strain; the two theories |
| Volume expansion, quasi-harmonic over volume (10⁻⁶/K) | 62.9 | ±10.6 | the two theories; the fit's range |
| Grüneisen parameter, αBV/Cv | 1.14 | ±0.22 | supercell, mesh and strain; the two theories |
| Cp (J/(K mol of atoms)) | 22.78 | ±0.16 | supercell, mesh and strain; the expansion's bar |
| Vibrational entropy (J/(K mol of atoms)) | 27.93 | ±0.01 | supercell, mesh and strain |
| Static bulk modulus (GPa) | 47.1 | ±0.1 | supercell, mesh and strain |
| Bulk modulus, quasi-harmonic over volume (GPa) | 41.0 | ±1.1 | the fit's range |
| Cp (J/(g K)) | 0.434 | ±0.003 | supercell, mesh and strain; the expansion's bar |
| Debye temperature of the hot limit, from the mean square frequency (K) | 456 | not calculated | nothing |

Linear expansion of S364 at 300 K, to first order (10⁻⁶/K)
| Run | Along a | Along b | Along c | Least principal value | Middle | Greatest |
| --- | --- | --- | --- | --- | --- | --- |
| Main | 19.5 | 16.8 | 15.8 | 14.2 | 16.8 | 21.6 |
| Repeated with other settings | 19.1 | 18.4 | 15.2 | 13.6 | 18.4 | 21.3 |

Against temperature
| T (K) | Volume expansion, first order (10⁻⁶/K) | Volume expansion, quasi-harmonic over volume (10⁻⁶/K) | Cp, first order (J/(g K)) | Bulk modulus, quasi-harmonic over volume (GPa) |
| --- | --- | --- | --- | --- |
| 100 | 30.2 | 34.3 | 0.234 | 44.7 |
| 200 | 47.1 | 54.1 | 0.381 | 42.9 |
| 300 | 52.6 | 62.9 | 0.434 | 41.0 |
| 400 | 54.9 | 68.8 | 0.458 | 39.0 |
| 600 | 56.6 | 79.3 | 0.480 | 34.8 |
| 900 | 57.5 | 99.8 | 0.498 | 28.0 |

Sources of the error bar on the first-order volume expansion of S364, added in quadrature
| Source | Arithmetic | Change (10⁻⁶/K) |
| --- | --- | --- |
| supercell, mesh and strain | 53.31 − 52.64 | 0.67 |
| the two theories | 62.87 − 52.64 | 10.23 |

Limits and warnings
No bar covers anharmonicity beyond the quasi-harmonic level or the functional's error.
The potential has no spins, so magnetic order, its heat capacity and its coupling to the lattice are left out.
For V in S364 40% of the rms force isn't harmonic at 600 K, so that element's motion is rough from there.
No separate long-range electric term is added to the phonons, so the splitting of longitudinal from transverse optical modes is missing at Γ and rough near it.
Values above room temperature assume that the phase survives. The electrons' heat capacity is left out.

Wall time and hardware
The relaxation and the phonons at rest, under strain and at each volume, with their tests, in the learned potential, for S364 (17 atoms in the cell): 108 s on one H100 and 20 CPU cores, both shared with up to five other calculations.


The route over volume fits a parabola to the phonons' free energy and entropy. On the same volumes, other polynomials give:
| T (K) | Fit | Volume expansion (10⁻⁶/K) | Bulk modulus (GPa) |
| --- | --- | --- | --- |
| 900 | Parabola, as above | 99.8 | 28.0 |
| 900 | Cubic | 74.3 | 36.8 |
| 900 | Quartic | 58.8 | 47.3 |
So these quasi-harmonic values hang on the fit's order, which no bar covers. The higher orders also follow the noise more, so they
  don't replace the parabola's.